# Optical properties: In2Ni3Si3, polymorph S33

The nominal charges in In2Ni3Si3 are In +3, Ni +2 and Si -4.

Optical properties of In2Ni3Si3 in polymorph S33
Structure: S33 (Pmc21), 16 atoms
Method: independent electrons in r²SCAN+rVV10, with an assumed damping of 0.1 eV
Left out: excitons, local fields (not in the ±; a field response has them), transitions that need a phonon, spin–orbit coupling in the spectrum, bands over 21 eV up, off-diagonal parts between bands
Not in the ±: the smearing and the few k-points, which can lower or raise VASP's plasma energy, in other structures often by over
  10%

VASP, squared plasma energy along x, y, z (eV²; no gap; filling smeared by 0.2 eV; no spin)
14×11×4: 37.271, 5.829, 21.751
14×12×4: 39.170, 6.378, 18.563
15×12×4: 36.383, 6.240, 18.887
mean: 37.608, 6.149, 19.734
no free electrons' plasma edge (ε₁ is already positive at 0.1 eV) along: y

Colour of reflected daylight (CIELAB)
L* 82, a* 2, b* 2

Values (of the mean spectrum of three close k-meshes; ± is their scatter, and at least the last digit; the count along a₃ wasn't varied)
Plasma energy of the free electrons, as a root mean square (eV): 4.60 ± 0.06
Least principal plasma energy (eV): 2.48 ± 0.06
Greatest principal plasma energy (eV): 6.13 ± 0.12
Reflectance at 193 nm (%): 48.2 ± 0.1
Reflectance at 450 nm (%): 58.7 ± 0.2
Reflectance at 589 nm (%): 62.0 ± 0.3
Reflectance at 1550 nm (%): 81.2 ± 0.4

Wall time and hardware
Rough PBE steps, only to start the orbitals (for the spectrum), in VASP at 600 eV, 16 atoms of S33 (Pmc21), 40 k-points, 108 bands: 189 s on 16 CPU cores (Intel(R) Xeon(R) Processor)
r²SCAN+rVV10, self-consistent (for the spectrum), in VASP at 600 eV, 16 atoms of S33 (Pmc21), 40 k-points, 108 bands: 392 s on 16 CPU cores (Intel(R) Xeon(R) Processor)
r²SCAN+rVV10, dielectric function at the held density (for the spectrum), in VASP at 600 eV, 16 atoms of S33 (Pmc21), 144 k-points, 176 bands: 1393 s on 16 CPU cores (Intel(R) Xeon(R) Processor)
r²SCAN+rVV10, dielectric function at the held density (for the spectrum; 2 runs of its k-mesh series together), in VASP at 600 eV, 16 atoms of S33 (Pmc21), 168 k-points, 176 bands: 3281 s on 16 CPU cores (Intel(R) Xeon(R) Processor)
